# Powder patterns and thermal motion: CsRbTlCoCl6, polymorph S1484

DFT here is VASP in r²SCAN+rVV10.

The nominal charges in CsRbTlCoCl6 are Cs +1, Rb +1, Tl +1, Co +3 and Cl -1.

Conventional cell of polymorph S1484 at 300 K, from DFT's static cell and the learned potential's expansion by zero-point and thermal motion together
| Space group | a (Å) | b | c | α (°) | β | γ |
| --- | --- | --- | --- | --- | --- | --- |
| Cm | 18.675 | 7.335 | 9.487 | 90.0 | 93.6 | 90.0 |

Its highest X-ray peaks from 2θ = 3.1° to 70°, simulated for a wavelength of 1.5406 Å and lines 0.12° wide, each given by the reflection that adds the most at its top, and how far the learned potential's own cell would shift that
| h k l | d (Å) | 2θ (°) | Peak's height (highest = 100) | Shift in 2θ (°) |
| --- | --- | --- | --- | --- |
| 0 0 1 | 9.468 | 9.33 | 46 | 0.06 |
| 3 1 −1 | 4.322 | 20.53 | 100 | −0.12 |
| 2 0 2 | 4.118 | 21.56 | 42 | 0.16 |
| 0 2 0 | 3.667 | 24.25 | 48 | 0.10 |
| 1 1 −3 | 2.890 | 30.92 | 41 | 0.11 |
| 2 2 2 | 2.739 | 32.67 | 85 | 0.18 |

Mean square displacements in S1484 at 300 K, in the learned potential (Å²)
| Cl | Co | Rb | Cs | Tl |
| --- | --- | --- | --- | --- |
| 0.0504 | 0.0275 | 0.0504 | 0.0400 | 0.0441 |

Limits and warnings
Texture, absorption, anomalous scattering and diffuse scattering are left out.
The neutron pattern is the nuclei's alone, with no magnetic lines.
As relaxed in the potential, S1484 has only the symmetry P1 within the tolerance used, so tensors' entries that DFT's Cm forbids, and small differences between its equal sites, shouldn't be trusted.
With the force constants interpolated between the supercell's own wave vectors, S1484 has imaginary modes down to 0.14i THz, which are left out of any sum that meets them. At q = (−1/4, −1/12, −1/12) in the conventional cell's reciprocal axes, interpolation gives 0.14i THz, and a supercell that holds that wave vector gives 0.22 THz. So that mode is an artefact of the interpolation.
In S1484 84% of the rms force at 300 K isn't harmonic, so its values at that temperature and above are rough.
For Rb in S1484 76% of the rms force isn't harmonic at 100 K, so that element's motion is rough from there.
No separate long-range electric term is added to the phonons, so the splitting of longitudinal from transverse optical modes is missing at Γ and rough near it.
Fluorescence from Co would raise the background at this wavelength (copper Kα₁).


The expansion behind the warm cell proved to hang on the size of the strains used to find it, so that cell and its lines' angles
  are rough.